# Local structure and the atoms' vibrations: TiBe2Se3O10, polymorph S6

The nominal charges in TiBe2Se3O10 are Ti +4, Be +2, Se +4 and O -2.

Local structure and the atoms' vibrations of polymorph S6: near contacts, from the learned potential's harmonic phonons
| Pair | Contacts in the primitive cell | Mean length (Å) | Static variance (Å²) | Thermal σ² at 20 K (Å²) | At 300 K | Range of lengths (Å) | Range of σ² at 300 K |
| --- | --- | --- | --- | --- | --- | --- | --- |
| Be–O | 8 | 1.626 | 0.0010 | 0.0040 | 0.0046 | 1.588 to 1.686 | 0.0040 to 0.0057 |
| Ti–O | 5 | 1.911 | 0.0194 | 0.0023 | 0.0031 | 1.683 to 2.079 | 0.0016 to 0.0046 |
| Se–O | 9 | 1.697 | 0.0009 | 0.0016 | 0.0018 | 1.653 to 1.749 | 0.0016 to 0.0021 |

The atoms' vibrations in S6, where β is the reduced partition function ratio for a nominal isotope one unit heavier than the element's mean mass
| Element | Kinetic energy at 300 K (meV) | Mean force constant (N/m) | 1000 ln β per mass unit at 300 K | At 600 K |
| --- | --- | --- | --- | --- |
| Be | 67.34 | 244 | 110.36 | 31.35 |
| O | 57.56 | 288 | 42.74 | 12.21 |
| Ti | 51.20 | 547 | 9.84 | 2.73 |
| Se | 46.84 | 586 | 3.90 | 1.08 |

Limits and warnings
The motion is harmonic, so the peaks are symmetric. These values have no error bar of their own. In a shaken cell the potential's harmonic forces are 1.00 times r²SCAN+rVV10's, and σ² goes as the inverse square root of that ratio when cold and as its inverse when hot.
With the force constants interpolated between the supercell's own wave vectors, S6 has imaginary modes down to 0.41i THz, which are left out of any sum that meets them. At q = (−1/8, 0, 0) in the conventional cell's reciprocal axes, interpolation gives 0.41i THz, and a supercell that holds that wave vector gives 0.63 THz. So that mode is an artefact of the interpolation. False softness tends to overstate the atoms' thermal motion, and makes other values that hang on the lowest modes less sure.
For Se in S6 41% of the rms force isn't harmonic at 600 K, so that element's motion is rough from there.
No separate long-range electric term is added to the phonons, so the splitting of longitudinal from transverse optical modes is missing at Γ and rough near it.

Wall time and hardware
The phonons, the pair distributions and the neutron spectra together, in the learned potential, for S6 (16 atoms in the cell): 23 s on one H100 and 20 CPU cores, both shared with up to five other calculations.
